# Searches of neighbouring compositions: Lu3B8Sb5O24

DFT here is VASP in r²SCAN+rVV10. “The potential” is a learned interatomic potential.

LuB2SbO6, as DFT relaxed it:
C2/c; a 8.777, b 9.660, c 5.370, α 90.0, β 99.6, γ 90.0
Lu 4e 0.500 0.873 0.750
B 8f 0.716 0.856 0.323
Sb 4e 0.500 0.629 0.250
O 8f 0.650 0.955 0.450
O 8f 0.627 0.778 0.129
O 8f 0.368 0.682 0.883
Lu has 8 O at 2.27–2.38 Å; B has 3 O at 1.36–1.41 Å; Sb has 4 O at 2.00–2.17 Å.

The relaxation of LuB2SbO6 on the coarser k-mesh, printed by the script:
step   energy/eV  volume/Å³  force/(eV/Å)  pressure/GPa  cycles
   1  -277.22737    222.901        0.6477          1.65      12
   2   -277.2514    224.607        0.0314        -0.146      22
   3  -277.25111    224.239        0.0042         0.227      14
   4  -277.25136    224.447        0.0028        -0.028      18

VASP's OSZICAR for LuB2SbO6, on the final 5×4×4 k-mesh:
       N       E                     dE             d eps       ncg     rms          rms(c)
DAV:   1    -0.277182893874E+03   -0.27718E+03   -0.30399E+00 10320   0.280E+01    0.167E+00
DAV:   2    -0.277198949855E+03   -0.16056E-01   -0.95911E-01  9568   0.137E+01    0.868E-01
DAV:   3    -0.277233903447E+03   -0.34954E-01   -0.46310E-01 10112   0.710E+00    0.650E-01
DAV:   4    -0.277242761625E+03   -0.88582E-02   -0.11907E-01  9224   0.352E+00    0.480E-01
DAV:   5    -0.277250408963E+03   -0.76473E-02   -0.71684E-02 11288   0.165E+00    0.213E-01
DAV:   6    -0.277250921599E+03   -0.51264E-03   -0.65275E-03 10488   0.139E+00    0.574E-02
DAV:   7    -0.277251188487E+03   -0.26689E-03   -0.34899E-03 11160   0.361E-01    0.722E-02
DAV:   8    -0.277251281373E+03   -0.92886E-04   -0.75517E-04  9200   0.159E-01    0.445E-02
DAV:   9    -0.277251310324E+03   -0.28951E-04   -0.17650E-04  9520   0.959E-02    0.130E-02
DAV:  10    -0.277251323114E+03   -0.12790E-04   -0.18545E-05  6144   0.544E-02    0.389E-03
DAV:  11    -0.277251318713E+03    0.44009E-05   -0.68467E-06  5136   0.505E-02
   1 F= -.27725132E+03 E0= -.27725132E+03  d E =-.603939E-25

LuB4Sb3O12, as DFT relaxed it:
P1; a 4.307, b 7.721, c 8.398, α 71.5, β 86.1, γ 87.4
Lu 0.595 0.583 0.925
B 0.455 0.525 0.282
B 0.147 0.967 0.758
B 0.418 0.186 0.876
B 0.982 0.443 0.173
Sb 0.097 0.884 0.131
Sb 0.660 0.891 0.535
Sb 0.854 0.419 0.592
O 0.577 0.348 0.825
O 0.665 0.409 0.206
O 0.144 0.449 0.305
O 0.388 0.827 0.746
O 0.311 0.132 0.752
O 0.090 0.491 0.011
O 0.457 0.706 0.141
O 0.967 0.022 0.607
O 0.374 0.094 0.044
O 0.954 0.890 0.913
O 0.531 0.545 0.438
O 0.860 0.650 0.655
Lu has 7 O at 2.20–2.37 Å; B has 3 or 4 O at 1.35–1.52 Å; Sb has 3 O at 1.94–2.15 Å.

The relaxation of LuB4Sb3O12 on the coarser k-mesh, printed by the script:
step   energy/eV  volume/Å³  force/(eV/Å)  pressure/GPa  cycles
   1  -257.63934    265.294        0.6531         1.549      14
   2  -257.63016    260.016        0.6517         2.297      16
   3  -257.67096    264.437        0.0572        -0.099      19
   4  -257.67098    263.141        0.0404         0.234      14
   5   -257.6715    264.092        0.0183        -0.093      16

VASP's OSZICAR for LuB4Sb3O12, on the final 6×3×3 k-mesh:
       N       E                     dE             d eps       ncg     rms          rms(c)
DAV:   1    -0.257573666229E+03   -0.25757E+03   -0.31693E+00 10320   0.304E+01    0.147E+00
DAV:   2    -0.257631929821E+03   -0.58264E-01   -0.10335E+00 10424   0.150E+01    0.881E-01
DAV:   3    -0.257657552689E+03   -0.25623E-01   -0.35427E-01 10840   0.736E+00    0.597E-01
DAV:   4    -0.257664760587E+03   -0.72079E-02   -0.90407E-02  9992   0.456E+00    0.396E-01
DAV:   5    -0.257670624970E+03   -0.58644E-02   -0.59212E-02 11520   0.164E+00    0.216E-01
DAV:   6    -0.257671308128E+03   -0.68316E-03   -0.53790E-03 10352   0.158E+00    0.482E-02
DAV:   7    -0.257671548446E+03   -0.24032E-03   -0.27660E-03 11296   0.460E-01    0.516E-02
DAV:   8    -0.257671654175E+03   -0.10573E-03   -0.10849E-03  9280   0.285E-01    0.380E-02
DAV:   9    -0.257671677557E+03   -0.23382E-04   -0.19736E-04  7704   0.280E-01    0.202E-02
DAV:  10    -0.257671690781E+03   -0.13223E-04   -0.15006E-04  8328   0.884E-02    0.177E-02
DAV:  11    -0.257671691350E+03   -0.56959E-06   -0.32321E-05  6584   0.863E-02
   1 F= -.25767169E+03 E0= -.25767169E+03  d E =-.156681E-34

LuB3Sb2O9, as DFT relaxed it:
P-1; a 6.306, b 8.018, c 8.152, α 96.7, β 110.8, γ 102.2
Lu 2i 0.419 0.501 0.261
B 2i 0.640 0.847 0.573
B 2i 0.630 0.809 0.085
B 2i 0.941 0.514 0.225
Sb 2i 0.188 0.863 0.603
Sb 2i 0.124 0.818 0.070
O 2i 0.761 0.504 0.272
O 2i 0.457 0.056 0.340
O 2i 0.575 0.670 0.539
O 2i 0.744 0.984 0.162
O 2i 0.180 0.066 0.473
O 2i 0.118 0.670 0.256
O 2i 0.283 0.279 0.018
O 2i 0.008 0.374 0.156
O 2i 0.434 0.727 0.114
Lu has 6 O at 2.12–2.37 Å; B has 3 O at 1.31–1.42 Å; Sb has 4 O at 2.01–2.40 Å.

The relaxation of LuB3Sb2O9 on the coarser k-mesh, printed by the script:
step   energy/eV  volume/Å³  force/(eV/Å)  pressure/GPa  cycles
   1  -396.25822    365.666        0.5974         1.414      15
   2  -396.23739     373.02        0.6007        -0.167      19
   3  -396.30164    367.296        0.0479        -0.243      16
   4  -396.30163    367.697        0.0252        -0.119      17
   5  -396.30114    368.295        0.0163        -0.386      18

VASP's OSZICAR for LuB3Sb2O9, on the final 4×3×3 k-mesh:
       N       E                     dE             d eps       ncg     rms          rms(c)
DAV:   1    -0.396227323013E+03   -0.39623E+03   -0.57745E+00 10120   0.229E+01    0.232E+00
DAV:   2    -0.396248003068E+03   -0.20680E-01   -0.11358E+00 10328   0.170E+01    0.101E+00
DAV:   3    -0.396271928973E+03   -0.23926E-01   -0.34285E-01 11408   0.557E+00    0.709E-01
DAV:   4    -0.396289113375E+03   -0.17184E-01   -0.18011E-01 10480   0.477E+00    0.472E-01
DAV:   5    -0.396293383673E+03   -0.42703E-02   -0.60303E-02 10848   0.383E+00    0.238E-01
DAV:   6    -0.396296833117E+03   -0.34494E-02   -0.44048E-02 10848   0.215E+00    0.955E-02
DAV:   7    -0.396299614175E+03   -0.27811E-02   -0.29764E-02 11568   0.117E+00    0.131E-01
DAV:   8    -0.396300563765E+03   -0.94959E-03   -0.10795E-02 10400   0.869E-01    0.422E-02
DAV:   9    -0.396301043023E+03   -0.47926E-03   -0.55803E-03 10152   0.406E-01    0.679E-02
DAV:  10    -0.396301132424E+03   -0.89400E-04   -0.16930E-03  8384   0.358E-01    0.112E-02
DAV:  11    -0.396301158640E+03   -0.26216E-04   -0.57392E-04  8768   0.207E-01    0.192E-02
DAV:  12    -0.396301205321E+03   -0.46681E-04   -0.47943E-04  8376   0.142E-01    0.517E-03
DAV:  13    -0.396301212686E+03   -0.73652E-05   -0.15180E-04  7784   0.693E-02    0.701E-03
DAV:  14    -0.396301207079E+03    0.56069E-05   -0.17447E-05  5880   0.361E-02
   1 F= -.39630121E+03 E0= -.39630121E+03  d E =-.135533E-12

The lowest states of the two searches for Lu2B5Sb3O15, in the potential:
group  atoms  Å³/atom  meV/atom
P1        50    11.92       0.0
P1        50    11.92       0.0
P1        50    12.05       1.7
P1        50    11.77       1.7
P1        50    11.77       1.7
P1        50    11.90       3.7
P1        50    11.88       4.7
P1        50    12.06       4.9
P1        50    11.79       5.0
P1        50    11.87       5.5
P1        50    11.93       6.0
P1        50    11.86       6.2

The lowest of them:
P1; a 8.085, b 8.327, c 9.555, α 81.0, β 86.7, γ 69.8
Lu 0.246 0.728 0.166
Lu 0.747 0.719 0.173
Lu 0.667 0.519 0.560
Lu 0.168 0.516 0.557
B 0.295 0.819 0.474
B 0.211 0.621 0.862
B 0.529 0.209 0.655
B 0.413 0.032 0.055
B 0.706 0.626 0.858
B 0.583 0.429 0.274
B 0.888 0.021 0.073
B 0.825 0.826 0.453
B 0.117 0.420 0.258
B 0.997 0.228 0.668
Sb 0.873 0.919 0.743
Sb 0.379 0.905 0.751
Sb 0.070 0.337 0.938
Sb 0.575 0.311 0.942
Sb 0.469 0.133 0.334
Sb 0.972 0.121 0.345
O 0.224 0.248 0.254
O 0.323 0.938 0.544
O 0.591 0.679 0.741
O 0.215 0.767 0.772
O 0.939 0.105 0.625
O 0.256 0.582 0.998
O 0.372 0.645 0.513
O 0.593 0.317 0.721
O 0.778 0.089 0.955
O 0.415 0.171 0.952
O 0.151 0.512 0.796
O 0.529 0.987 0.171
O 0.630 0.035 0.662
O 0.696 0.730 0.952
O 0.956 0.478 0.200
O 0.535 0.599 0.212
O 0.307 0.942 0.044
O 0.670 0.366 0.398
O 0.824 0.460 0.858
O 0.929 0.138 0.138
O 0.184 0.880 0.356
O 0.809 0.980 0.369
O 0.536 0.313 0.205
O 0.933 0.772 0.573
O 0.953 0.847 0.114
O 0.178 0.525 0.325
O 0.373 0.273 0.589
O 0.962 0.385 0.584
O 0.741 0.723 0.416
O 0.089 0.184 0.793
Lu has 6 O at 2.12–2.34 Å; B has 3 O at 1.33–1.42 Å; Sb has 3 O at 1.98–2.13 Å.

The lowest states of the two searches for LuB3Sb2O9, in the potential:
group  atoms  Å³/atom  meV/atom
P-1       30    12.19       0.0
P-1       30    12.19       0.0
P-1       30    12.21       8.5
P-1       30    12.21       8.5
P1        30    12.11       9.0
P1        30    12.11       9.0
P1        60    12.23      14.0
P-1       30    11.96      14.6
P-1       30    11.96      14.6
P-1       30    11.82      14.9
P-1       30    11.82      14.9
P1        30    11.93      16.6

The lowest of them:
P-1; a 6.284, b 7.986, c 8.136, α 96.8, β 110.6, γ 101.9
Lu 2i 0.418 0.501 0.261
B 2i 0.640 0.847 0.573
B 2i 0.629 0.807 0.085
B 2i 0.939 0.513 0.225
Sb 2i 0.193 0.867 0.604
Sb 2i 0.121 0.816 0.068
O 2i 0.759 0.504 0.272
O 2i 0.456 0.053 0.339
O 2i 0.572 0.670 0.539
O 2i 0.746 0.982 0.164
O 2i 0.181 0.067 0.474
O 2i 0.117 0.668 0.251
O 2i 0.282 0.281 0.018
O 2i 0.007 0.370 0.159
O 2i 0.431 0.726 0.112
Lu has 7 O at 2.11–2.52 Å; B has 3 O at 1.31–1.42 Å; Sb has 3 or 4 O at 1.98–2.31 Å.

The lowest states of the two searches for LuB2SbO6, in the potential:
group  atoms  Å³/atom  meV/atom
C2/c      20    11.14       0.0
C2/c      20    11.14       0.0
P-1       20    12.51      11.1
P1        40    12.38      17.0
P-1       40    12.44      19.6
P-1       20    11.61      21.7
P1        20    12.24      23.7
C2/m      20    11.92      24.8
C2/m      20    11.92      24.8
Cc        20    11.38      26.2
P-1       20    11.23      29.9
P-1       20    11.98      38.4

The lowest of them:
C2/c; a 8.765, b 9.634, c 5.356, α 90.0, β 99.7, γ 90.0
Lu 4e 0.500 0.873 0.750
B 8f 0.716 0.856 0.324
Sb 4e 0.500 0.630 0.250
O 8f 0.650 0.955 0.451
O 8f 0.627 0.777 0.129
O 8f 0.368 0.683 0.885
Lu has 8 O at 2.26–2.37 Å; B has 3 O at 1.36–1.42 Å; Sb has 4 O at 1.98–2.16 Å.

The lowest of them:
P1; a 6.484, b 7.006, c 8.344, α 86.7, β 83.4, γ 66.9
Lu 0.445 0.171 0.399
Lu 0.372 0.230 0.980
B 0.912 0.226 0.975
B 0.953 0.259 0.270
B 0.239 0.611 0.351
B 0.244 0.548 0.667
B 0.469 0.797 0.214
B 0.590 0.428 0.166
B 0.849 0.692 0.474
Sb 0.927 0.774 0.927
Sb 0.938 0.236 0.638
Sb 0.481 0.824 0.701
O 0.958 0.355 0.848
O 0.038 0.247 0.110
O 0.491 0.984 0.184
O 0.357 0.448 0.218
O 0.088 0.231 0.387
O 0.001 0.683 0.348
O 0.312 0.490 0.505
O 0.016 0.011 0.921
O 0.620 0.945 0.848
O 0.361 0.436 0.786
O 0.671 0.287 0.030
O 0.667 0.881 0.506
O 0.607 0.624 0.128
O 0.723 0.310 0.304
O 0.314 0.779 0.333
O 0.826 0.541 0.577
O 0.281 0.110 0.638
O 0.061 0.733 0.697
Lu has 5 or 7 O at 2.10–2.41 Å; B has 3 or 4 O at 1.34–1.54 Å; Sb has 3 or 4 O at 1.95–2.20 Å.

The lowest states of the two searches for Lu3B5Sb4O18, in the potential:
group  atoms  Å³/atom  meV/atom
P1        60    12.71       0.0
P1        60    12.76       1.8
P1        30    13.04       2.2
P1        60    12.62       4.2
P1        30    13.42       6.1
P1        60    12.89       7.4
P1        30    12.96       8.2
P1        60    13.15       9.5
P1        30    13.03      10.7
P1        60    12.89      17.3
P1        30    13.41      17.6
P1        60    13.10      19.6

The lowest of them:
P1; a 8.739, b 9.335, c 10.088, α 92.0, β 108.3, γ 101.1
Lu 0.870 0.286 0.068
Lu 0.007 0.649 0.295
Lu 0.896 0.973 0.267
Lu 0.421 0.784 0.632
Lu 0.536 0.146 0.752
Lu 0.415 0.458 0.794
B 0.623 0.487 0.079
B 0.093 0.509 0.538
B 0.788 0.476 0.829
B 0.681 0.041 0.513
B 0.155 0.993 0.580
B 0.792 0.664 0.005
B 0.561 0.968 0.998
B 0.273 0.964 0.303
B 0.899 0.797 0.529
B 0.135 0.505 0.057
Sb 0.746 0.296 0.358
Sb 0.853 0.964 0.898
Sb 0.254 0.257 0.438
Sb 0.520 0.792 0.259
Sb 0.378 0.178 0.016
Sb 0.200 0.754 0.881
Sb 0.612 0.569 0.520
Sb 0.976 0.281 0.748
O 0.777 0.189 0.539
O 0.677 0.376 0.866
O 0.930 0.471 0.445
O 0.885 0.211 0.278
O 0.597 0.140 0.007
O 0.349 0.901 0.223
O 0.474 0.712 0.441
O 0.083 0.496 0.171
O 0.641 0.920 0.126
O 0.629 0.604 0.996
O 0.944 0.071 0.083
O 0.683 0.969 0.392
O 0.854 0.611 0.908
O 0.888 0.766 0.108
O 0.333 0.219 0.824
O 0.816 0.162 0.840
O 0.766 0.462 0.169
O 0.469 0.404 0.048
O 0.241 0.624 0.036
O 0.139 0.885 0.327
O 0.379 0.935 0.955
O 0.336 0.673 0.797
O 0.179 0.636 0.509
O 0.852 0.442 0.725
O 0.611 0.926 0.873
O 0.603 0.991 0.603
O 0.155 0.421 0.636
O 0.102 0.099 0.493
O 0.551 0.600 0.684
O 0.068 0.378 0.964
O 0.339 0.111 0.351
O 0.437 0.299 0.610
O 0.863 0.771 0.388
O 0.808 0.724 0.604
O 0.312 0.978 0.636
O 0.032 0.900 0.613
Lu has 7 or 8 O at 2.17–2.61 Å; B has 3 or 4 O at 1.33–1.57 Å; Sb has 3 or 4 O at 1.91–2.28 Å.

The lowest states of the two searches for LuB4Sb3O12, in the potential:
group  atoms  Å³/atom  meV/atom
P1        20    13.27       0.0
P1        20    12.49       3.4
P1        20    13.05       4.8
P1        20    12.62       7.1
P1        20    12.23       9.4
P1        20    12.23       9.4
P1        40    12.51       9.8
P1        40    12.44       9.8
P1        40    12.27      10.0
P1        40    12.23      10.2
P1        20    12.29      11.5
P1        40    12.84      12.5

The lowest of them:
P1; a 4.306, b 7.766, c 8.376, α 71.8, β 86.1, γ 87.2
Lu 0.586 0.579 0.927
B 0.451 0.530 0.282
B 0.155 0.964 0.757
B 0.417 0.185 0.872
B 0.977 0.447 0.175
Sb 0.105 0.887 0.129
Sb 0.669 0.883 0.540
Sb 0.842 0.418 0.592
O 0.567 0.349 0.822
O 0.660 0.413 0.208
O 0.139 0.459 0.305
O 0.399 0.825 0.748
O 0.315 0.130 0.748
O 0.083 0.492 0.012
O 0.457 0.708 0.141
O 0.977 0.013 0.606
O 0.378 0.094 0.041
O 0.964 0.891 0.913
O 0.528 0.550 0.439
O 0.861 0.642 0.660
Lu has 7 O at 2.18–2.38 Å; B has 3 or 4 O at 1.35–1.51 Å; Sb has 3 O at 1.92–2.12 Å.
